# A search for the first reaction for S135: AgB3PbF12

Its self-consistent runs, the preliminary ones and those for corrections included. Energies and band edges depend on the cutoff and k-points, and different programs and functionals share no zero
| Program | Functional | Cutoff (eV) | Cell | Å³/atom | k-points | Energy (eV) | Pressure (GPa) | Largest force (eV/Å) |
| --- | --- | --- | --- | --- | --- | --- | --- | --- |
| VASP | r2scan+rvv10 (spin) | 500 | Ag4B4F16 | 11.825 | 10 | −209.75626 |  | 0.1112 |
| VASP | r2scan+rvv10 | 600 | Ag4B4F16 | 11.425 | 6 | −209.84286 | −0.030 | 0.0117 |
| VASP | r2scan+rvv10 | 600 | Ag4B4F16 | 11.425 | 24 | −209.84324 | −0.037 | 0.0128 |
| VASP | r2scan+rvv10 (spin) | 500 | Pb1B2F8 | 11.749 | 14 | −125.70027 |  | 0.1200 |
| VASP | r2scan+rvv10 | 600 | Pb1B2F8 | 11.451 | 12 | −125.70890 | 0.091 | 0.0337 |
| VASP | r2scan+rvv10 | 600 | Pb1B2F8 | 11.451 | 48 | −125.70893 | 0.105 | 0.0338 |
| VASP | r2scan+rvv10 | 600 | O1H2 | 650.000 | 1 | −15.06426 | −0.002 | 0.0012 |
| VASP | r2scan+rvv10 | 600 | O1H2 | 650.000 | 1 | −15.06427 | −0.002 | 0.0012 |
| VASP | r2scan+rvv10 (spin) | 500 | H24O12 | 7.553 | 6 | −189.25167 |  | 0.1471 |
| VASP | r2scan+rvv10 | 600 | H24O12 | 7.623 | 6 | −189.36404 | 0.038 | 0.0118 |
| VASP | r2scan+rvv10 | 600 | H24O12 | 7.623 | 16 | −189.36405 | −0.232 | 0.0119 |
| VASP | r2scan+rvv10 (spin) | 500 | H24O12 | 7.799 | 6 | −189.14530 |  | 0.1302 |
| VASP | r2scan+rvv10 | 600 | H24O12 | 7.701 | 6 | −189.29033 | 0.054 | 0.0072 |
| VASP | r2scan+rvv10 | 600 | H24O12 | 7.701 | 18 | −189.29000 | −0.189 | 0.0077 |
| VASP | r2scan+rvv10 (spin) | 500 | H8O4 | 6.227 | 12 | −63.04217 |  | 0.1829 |
| VASP | r2scan+rvv10 | 600 | H8O4 | 6.064 | 12 | −63.09340 | 0.126 | 0.0226 |
| VASP | r2scan+rvv10 | 600 | H8O4 | 6.064 | 40 | −63.09294 | −0.169 | 0.0225 |
| VASP | r2scan+rvv10 (spin) | 500 | Pb4F8 | 16.100 | 12 | −275.77993 |  | 0.0422 |
| VASP | r2scan+rvv10 | 600 | Pb4F8 | 15.566 | 9 | −275.79955 | 0.082 | 0.0082 |
| VASP | r2scan+rvv10 | 600 | Pb4F8 | 15.566 | 28 | −275.79921 | 0.044 | 0.0078 |
| VASP | r2scan+rvv10 (spin) | 500 | B4H16O8F12 | 9.009 | 8 | −240.37721 |  | 0.2034 |
| VASP | r2scan+rvv10 | 600 | B4H16O8F12 | 8.161 | 6 | −240.63615 | −0.143 | 0.0188 |
| VASP | r2scan+rvv10 | 600 | B4H16O8F12 | 8.161 | 25 | −240.63781 | −0.261 | 0.0204 |
